# A search for the easiest hydrolysis for S1: Se4Si3Cl4

Its self-consistent runs, the preliminary ones and those for corrections included. Energies and band edges depend on the cutoff and k-points, and different programs and functionals share no zero
| Program | Functional | Cutoff (eV) | Cell | Å³/atom | k-points | Energy (eV) | Pressure (GPa) | Largest force (eV/Å) |
| --- | --- | --- | --- | --- | --- | --- | --- | --- |
| VASP | r2scan+rvv10 (spin) | 500 | Si4Cl16 | 35.023 | 6 | −155.75667 |  | 0.0757 |
| VASP | r2scan+rvv10 | 600 | Si4Cl16 | 27.500 | 4 | −156.29108 | −0.043 | 0.0115 |
| VASP | r2scan+rvv10 | 600 | Si4Cl16 | 27.277 | 5 | −156.29468 | 0.009 | 0.0015 |
| VASP | r2scan+rvv10 | 600 | Si4Cl16 | 27.277 | 15 | −156.29579 | 0.082 | 0.0023 |
| VASP | r2scan+rvv10 (spin) | 500 | Si4Se8 | 28.550 | 8 | −154.07810 |  | 0.0555 |
| VASP | r2scan+rvv10 | 600 | Si4Se8 | 26.766 | 6 | −154.13679 | 0.024 | 0.0062 |
| VASP | r2scan+rvv10 | 600 | Si4Se8 | 26.777 | 6 | −154.13682 | −0.002 | 0.0020 |
| VASP | r2scan+rvv10 | 600 | Si4Se8 | 26.777 | 24 | −154.15522 | 0.006 | 0.0140 |
| VASP | r2scan+rvv10 (spin) | 500 | Si2Se4 | 31.674 | 8 | −76.92326 |  | 0.0597 |
| VASP | r2scan+rvv10 | 600 | Si2Se4 | 28.003 | 8 | −76.99636 | 0.027 | 0.0018 |
| VASP | r2scan+rvv10 | 600 | Si2Se4 | 28.027 | 8 | −76.99661 | 0.007 | 0.0023 |
| VASP | r2scan+rvv10 | 600 | Si2Se4 | 28.027 | 27 | −76.99295 | 0.039 | 0.0080 |
| VASP | r2scan+rvv10 | 600 | O1H2 | 650.000 | 1 | −15.06426 | −0.002 | 0.0012 |
| VASP | r2scan+rvv10 | 600 | O1H2 | 650.000 | 1 | −15.06427 | −0.002 | 0.0012 |
| VASP | r2scan+rvv10 | 600 | Cl1H1 | 975.000 | 1 | −10.09777 | −0.000 | 0.0006 |
| VASP | r2scan+rvv10 | 600 | Cl1H1 | 975.000 | 1 | −10.09772 | −0.000 | 0.0006 |
| VASP | r2scan+rvv10 (spin) | 500 | Si3O6 | 12.652 | 13 | −88.07432 |  | 0.0494 |
| VASP | r2scan+rvv10 | 600 | Si3O6 | 12.206 | 7 | −88.09408 | −0.076 | 0.0245 |
| VASP | r2scan+rvv10 | 600 | Si3O6 | 12.206 | 27 | −88.09413 | −0.070 | 0.0245 |
